# The Hubbard U and Hund's J: Li4Fe2SnBr14, polymorph F2

The nominal charges in Li4Fe2SnBr14 are Li +1, Fe +3, Sn +4 and Br -1.

Size of each open shell's moment, and the gap on a 2×1×1 k-mesh, in state F2-1 of polymorph F2 (VASP)
| Functional | Fe d, mean (μB) | Gap (eV) |
| --- | --- | --- |
| r²SCAN+U, U = 0 eV | 3.864 | 1.206 |
| r²SCAN+U, U = 2 eV | 3.973 | 1.793 |
| r²SCAN+U, U = 4 eV | 4.074 | 2.159 |
| r²SCAN+U, U = 6 eV | 4.171 | 2.383 |
| r²SCAN+U, U = 8 eV | 4.269 | 2.511 |
| r²SCAN+U, U = 10 eV | 4.366 | 2.534 |
| HSE06 | 3.994 | 2.515 |

U at which r²SCAN+U matches HSE06. The error is numerical only, from the spread among atoms and the printed digits. It leaves out the k-mesh, the runs' convergence, the straight-line interpolation, HSE06's own error and the choice of what to match
| Element | U by the moment (eV) | U by the gap (eV) |
| --- | --- | --- |
| Fe | 2.44 ± 0.02 | 8.4 |

Linear response of one atom's shell in r²SCAN (VASP)
| Atom | Atoms in the cell | Nearest image (Å) | Shift (eV) | Bare χ₀ (1/eV) | Screened χ (1/eV) | U from these (eV) | U from the energies (eV) |
| --- | --- | --- | --- | --- | --- | --- | --- |
| Fe (atom 9) | 42 | 6.52 | ±0.2 | 0.3275 | 0.0835 | 8.92 | 8.82 |
| Fe (atom 9) | 42 | 6.52 | ±0.1 | 0.3250 | 0.0840 | 8.83 | 8.80 |

U and Hund's J by linear response. U's error adds in quadrature the printed digits, counts against energies, the halved shift (by the energies) and any change of cell, and J's the digits, two ways of weighing the spins and any change of cell
| Atom | U (eV) | J (eV) |
| --- | --- | --- |
| Fe (atom 9) | 8.92 ± 0.11 | 1.06 ± 0.42 |

Size of each open shell's moment, and the gap on a 2×2×1 k-mesh, in state S90 of polymorph S90, on which the adopted U was fixed (VASP)
| Functional | Fe d, mean (μB) | Gap (eV) |
| --- | --- | --- |
| r²SCAN+U, U = 0 eV | 3.750 | 1.573 |
| r²SCAN+U, U = 2 eV | 3.885 | 2.005 |
| r²SCAN+U, U = 4 eV | 4.011 | 2.162 |
| r²SCAN+U, U = 6 eV | 4.131 | 2.213 |
| r²SCAN+U, U = 8 eV | 4.242 | 2.237 |
| r²SCAN+U, U = 10 eV | 4.346 | 2.253 |
| HSE06 | 3.899 | 2.782 |

U at which r²SCAN+U matches HSE06. The error is numerical only, from the spread among atoms and the printed digits. It leaves out the k-mesh, the runs' convergence, the straight-line interpolation, HSE06's own error and the choice of what to match
| Element | U by the moment (eV) | U by the gap (eV) |
| --- | --- | --- |
| Fe | 2.22 ± 0.02 | none |

U adopted for this crystal in VASP, from polymorph S90. Each other calculation states the U that it ran with
| Element | U (eV) | Fixed by |
| --- | --- | --- |
| Fe | 2.2 | HSE06's moment |

Limits and warnings
The open shells' moments start parallel. That need not be the lowest spin order, so gaps in another order or on another k-mesh will differ. There is no spin–orbit coupling, and the atoms are held where r²SCAN+rVV10 put them. The runs leave out rVV10. A U belongs to the projectors on which it acts, here those of VASP's Fe_sv_GW, and doesn't carry over to another code or another PAW file. Only the atoms named were shifted. Any other kind of site may answer differently, which the errors leave out. A matched U is a fit to HSE06, and the linear response's is a curvature of r²SCAN's energy, so the two need not agree, and neither's error covers their difference. The response is from one cell only, whose size is untested, for Fe (atom 9). The adopted U was fixed earlier, on state S90 of polymorph S90, and can differ from this state's.

Wall time and hardware
VASP, r²SCAN+U at U = 4 eV, begun from free atoms: 42 atoms, 2×1×1 k-mesh, 236 s with any restarts, on 60 CPU cores (Intel(R) Xeon(R) Processor)
VASP, r²SCAN+U, begun from another U's orbitals: 42 atoms, 2×1×1 k-mesh, 5 runs with a median of 114 s (99 to 191 s) with any restarts, on 60 CPU cores (Intel(R) Xeon(R) Processor)
VASP, HSE06, begun from r²SCAN+U's orbitals: 42 atoms, 2×1×1 k-mesh, 602 s with any restarts, on 32 CPU cores (Intel(R) Xeon(R) Processor)
VASP, r²SCAN's ground state, from free atoms: 42 atoms, 3×2×2 k-mesh, 1129 s with any restarts, on 60 CPU cores (Intel(R) Xeon(R) Processor)
VASP, r²SCAN, with the density held, after shifting one atom's levels: 42 atoms, 3×2×2 k-mesh, 7 runs with a median of 207 s (169 to 212 s) with any restarts, on 60 CPU cores (Intel(R) Xeon(R) Processor)
VASP, r²SCAN, self-consistent, after shifting one atom's levels: 42 atoms, 3×2×2 k-mesh, 6 runs with a median of 406 s (369 to 442 s) with any restarts, on 60 CPU cores (Intel(R) Xeon(R) Processor)
